# Carrier masses: NaTi3Al3Br4Cl18, polymorph S424

The nominal charges in NaTi3Al3Br4Cl18 are Na +1, Ti +4, Al +3, Br -1 and Cl -1.

Band edges (VASP, r²SCAN without spin–orbit coupling; interpolated by BoltzTraP2)
| State | Share that it stands for at 300 K | k-points | Valence top (eV) | Conduction bottom (eV) | Gap (eV) | Fit's miss at held-out points (meV) |
| --- | --- | --- | --- | --- | --- | --- |
| S424 | 1.00 | 52 | −0.839 | 2.130 | 2.970 | 0.6 |
| S376 | 0.00 | 76 | −0.887 | 2.069 | 2.956 | 0.9 |

Shares
S376 has no share of its own, and was run because its static energy is the polymorph's lowest.

Effective masses at 300 K and a net doping of 10¹⁷ per cm³, in mₑ (BoltzTraP2; the conductivity mass is the harmonic mean of three perpendicular axes; k and [u v w], a lattice direction within 8°, refer to the cell that was run, which may be oblique and unlike the conventional one, and directions in round brackets are Cartesian in its frame; ± is the largest change with a tenth of the k-points left out)
| State | Carriers | Edge's character in the run that relaxed the cell | Edge at k | Valleys there, with spin | Band's width (eV) | Conductivity mass | Lightest | Heaviest | Density-of-states mass |
| --- | --- | --- | --- | --- | --- | --- | --- | --- | --- |
| S424 | holes | Br p 84%, Cl p 14% | (0.333, 0.25, −0.25), in a valley that is flat to 2 meV as far as (0.5, 0.5, 0) | 4 | 0.01 | over 30 | over 30 along [−1 1 0] | over 30 along (0.01, 0.00, 1.00) | flat |
| S424 | electrons | Ti d 89% | (0.5, 0, 0) | 2 | 0.03 | over 30 | 19 along [0 1 0] | over 30 along (0.17, 0.02, 0.99) | flat |
| S376 | holes | Br p 88%, Cl p 11% | (0.5, 0.5, 0) | 2 | 0.10 | 12.3 ± 0.1 | 4.2 along [1 0 0] | over 30 along [1 1 2] | 8.4 |
| S376 | electrons | Ti d 89% | (0, 0.5, 0) | 2 | 0.05 | over 30 | 16 along [1 0 0] | over 30 along [1 1 2] | flat |

The undoped crystal, with the gap for atoms at rest (for S424, widened by 2.83 eV, as the dielectric-dependent hybrid of r²SCAN widens it; for S376, widened by 2.84 eV, as the dielectric-dependent hybrid of r²SCAN widens it)
| State | T (K) | Gap (eV) | N_c (per cm³) | N_v (per cm³) | Carriers of each kind (per cm³) |
| --- | --- | --- | --- | --- | --- |
| S424 | 300 | 5.80 | 1.3×10²¹ | 1.2×10²¹ | 2.4×10⁻²⁸ |
| S424 | 600 | 5.80 | 2.3×10²¹ | 1.8×10²¹ | 8.8×10⁻⁴ |
| S424 | 900 | 5.80 | 3.0×10²¹ | 2.4×10²¹ | 1.5×10⁵ |
| S376 | 300 | 5.79 | 1.3×10²¹ | 6.1×10²⁰ | 2.0×10⁻²⁸ |
| S376 | 600 | 5.79 | 2.3×10²¹ | 1.1×10²¹ | 7.6×10⁻⁴ |
| S376 | 900 | 5.79 | 2.9×10²¹ | 1.7×10²¹ | 1.4×10⁵ |

No mobility from the Boltzmann equation
For holes in S424 and S376: The holes' conductivity mass is over 3 electron masses, so they would go only about an atomic spacing between collisions, and band transport doesn't describe them.
For electrons in S424 and S376: The electrons' conductivity mass is over 3 electron masses, so they would go only about an atomic spacing between collisions, and band transport doesn't describe them.

Wall time and hardware
VASP, r²SCAN, the density and the bands at 76 k-points, with their fit; 29 atoms; 1985 s on 16 CPUs (AMD EPYC)
BoltzTraP2, four fits of the bands with their transport sums; 29 atoms; 17 s on 4 CPUs (AMD EPYC)
BoltzTraP2, one fit with the sums for the Hall factor; 29 atoms; 11 s on 16 CPUs (AMD EPYC)
